# Thermodynamic integration for S41: Zr5Se4Xe12N24Cl12

Its self-consistent runs, the preliminary ones and those for corrections included. Energies and band edges depend on the cutoff and k-points, and different programs and functionals share no zero
| Program | Functional | Cutoff (eV) | Cell | Å³/atom | k-points | Energy (eV) | Pressure (GPa) | Largest force (eV/Å) |
| --- | --- | --- | --- | --- | --- | --- | --- | --- |
| VASP | r2scan+rvv10 | 600 | Zr5N24Xe12Se4Cl12 | 31.854 | 6 | −784.61492 | −0.015 | 0.1465 |
| VASP | r2scan+rvv10 | 600 | Zr10N48Xe24Se8Cl24 | 35.412 | 1 | −1564.34974 | 0.205 | 6.5114 |
| VASP | r2scan+rvv10 | 600 | Zr10N48Xe24Se8Cl24 | 41.394 | 2 | −1557.71317 | 0.558 | 9.6422 |
| VASP | r2scan+rvv10 | 600 | Zr10N48Xe24Se8Cl24 | 53.155 | 2 | −1549.15203 | 0.866 | 12.2404 |
| VASP | r2scan+rvv10 | 600 | Zr10N48Xe24Se8Cl24 | 52.522 | 2 | −1554.01224 | −0.047 | 6.8126 |
| VASP | r2scan+rvv10 | 600 | Zr10N48Xe24Se8Cl24 | 49.270 | 1 | −1554.30059 | 0.252 | 7.8786 |
| VASP | r2scan+rvv10 | 600 | Zr10N48Xe24Se8Cl24 | 53.404 | 2 | −1553.39594 | −0.039 | 9.7836 |
| VASP | r2scan+rvv10 | 600 | Zr10N48Xe24Se8Cl24 | 54.667 | 2 | −1547.30007 | −0.080 | 8.8472 |
| VASP | r2scan+rvv10 | 600 | Zr10N48Xe24Se8Cl24 | 43.191 | 2 | −1558.21507 | 0.393 | 9.2893 |
| VASP | r2scan+rvv10 | 600 | Zr10N48Xe24Se8Cl24 | 48.453 | 1 | −1553.53492 | −0.125 | 13.3473 |
| VASP | r2scan+rvv10 | 600 | Zr10N48Xe24Se8Cl24 | 46.887 | 2 | −1553.88320 | 1.006 | 8.3628 |
| VASP | r2scan+rvv10 | 600 | Zr10N48Xe24Se8Cl24 | 47.613 | 2 | −1554.78878 | 0.576 | 8.8285 |
| VASP | r2scan+rvv10 | 600 | Zr10N48Xe24Se8Cl24 | 57.253 | 2 | −1551.71125 | 0.251 | 11.6380 |
| VASP | r2scan+rvv10 | 600 | Zr10N48Xe24Se8Cl24 | 38.968 | 1 | −1561.38555 | 0.349 | 5.7757 |
